# Thermal expansion and heat capacity: Rb9Ca5Sn4H27, polymorph S12

The nominal charges in Rb9Ca5Sn4H27 are Rb +1, Ca +2, Sn +2 and H -1.

Thermal expansion and heat capacity of polymorph S12, from harmonic phonons in the learned potential
| At 300 K | Value | Error bar | The bar covers |
| --- | --- | --- | --- |
| Volume expansion, first order (10⁻⁶/K) | 116.1 | ±91.6 | supercell, mesh and strain; the two theories; the potential against DFT |
| Volume expansion, quasi-harmonic over volume (10⁻⁶/K) | 207.6 | ±91.5 | the two theories; the potential against DFT |
| Grüneisen parameter, αBV/Cv | 1.06 | ±0.83 | supercell, mesh and strain; the two theories; the potential against DFT |
| Cp (J/(K mol of atoms)) | 16.96 | ±1.18 | supercell, mesh and strain; the expansion's bar |
| Vibrational entropy (J/(K mol of atoms)) | 24.34 | ±0.01 | supercell, mesh and strain; the potential against DFT |
| Static bulk modulus (GPa) | 12.4 | ±0.2 | supercell, mesh and strain; the potential against DFT |
| Bulk modulus, quasi-harmonic over volume (GPa) | 8.6 | ±0.1 | the potential against DFT |
| Cp (J/(g K)) | 0.519 | ±0.036 | supercell, mesh and strain; the expansion's bar |
| Debye temperature of the hot limit, from the mean square frequency (K) | 1544 | not calculated | nothing |

Linear expansion of S12 at 300 K, to first order (10⁻⁶/K)
| Run | Along a | Along b | Along c | Least principal value | Middle | Greatest |
| --- | --- | --- | --- | --- | --- | --- |
| Main | 25.3 | 29.2 | 51.0 | 4.7 | 29.8 | 81.6 |
| Repeated with other settings | 41.8 | 39.9 | 38.9 | 23.0 | 26.5 | 70.5 |

Against temperature
| T (K) | Volume expansion, first order (10⁻⁶/K) | Volume expansion, quasi-harmonic over volume (10⁻⁶/K) | Cp, first order (J/(g K)) | Bulk modulus, quasi-harmonic over volume (GPa) |
| --- | --- | --- | --- | --- |
| 100 | 78.6 | 110.3 | 0.294 | 11.2 |
| 200 | 102.5 | 157.4 | 0.418 | 10.0 |
| 300 | 116.1 | 207.6 | 0.519 | 8.6 |
| 400 | 124.2 | none | 0.595 | none |

Sources of the error bar on the first-order volume expansion of S12, added in quadrature
| Source | Arithmetic | Change (10⁻⁶/K) |
| --- | --- | --- |
| supercell, mesh and strain | 119.89 − 116.09 | 3.80 |
| the two theories | 207.60 − 116.09 | 91.51 |
| the potential against DFT | 116.09 × (1.00²/1.00 − 1) | 0.00 |

Limits and warnings
No bar covers anharmonicity beyond the quasi-harmonic level or the functional's error. The test against DFT enters only as overall ratios of the forces in a fixed cell, and strains nothing, so the potential's error can be far over these bars, most of all in the bulk modulus.
For these phonons DFT's structure of S12 was relaxed afresh in the learned potential, which changed it by −0.9% in volume and up to 0.92 Å in an atom's place. The phonons are those of the result, which can differ from the search's structure too.
In S12 65% of the rms force at 100 K isn't harmonic, so its values at that temperature and above are rough.
No separate long-range electric term is added to the phonons, so the splitting of longitudinal from transverse optical modes is missing at Γ and rough near it.
Values above room temperature assume that the phase survives.

Wall time and hardware
The relaxation and the phonons at rest, under strain and at each volume, with their tests, in the learned potential, for S12 (45 atoms in the cell): 45 s on one H100 and 20 CPU cores, both shared with up to five other calculations.
